# Self-consistent phonons for S1: BaTi4Ge8

Its self-consistent runs, the preliminary ones and those for corrections included. Energies and band edges depend on the cutoff and k-points, and different programs and functionals share no zero
| Program | Functional | Cutoff (eV) | Cell | Å³/atom | k-points | Energy (eV) | Pressure (GPa) | Largest force (eV/Å) |
| --- | --- | --- | --- | --- | --- | --- | --- | --- |
| Our DFT code | r2scan+rvv10 | 500 | Ba2Ti8Ge16 | 18.459 | 12 | −100793.59415 | −0.010 | 0.1294 |
| Our DFT code | r2scan+rvv10 | 500 | Ba2Ti8Ge16 | 18.458 | 27 | −100793.58243 | −0.006 | 0.0020 |
| Our DFT code | r2scan+rvv10 | 500 | Ba2Ti8Ge16 | 18.458 | 64 | −100793.58715 | −0.003 | 0.0285 |
| Our DFT code | r2scan+rvv10 | 500 | Ba2Ti8Ge16 | 18.458 | 36 | −100793.58722 | 0.005 | 0.0244 |
| Our DFT code | r2scan+rvv10 | 500 | Ba6Ti24Ge48 | 18.697 | 12 | −302377.20611 | −0.033 | 2.2044 |
| Our DFT code | r2scan+rvv10 | 500 | Ba6Ti24Ge48 | 18.697 | 12 | −302377.51564 | −0.517 | 2.2233 |
| Our DFT code | r2scan+rvv10 | 500 | Ba6Ti24Ge48 | 18.697 | 12 | −302377.47745 | −0.346 | 1.5677 |
| Our DFT code | r2scan+rvv10 | 500 | Ba6Ti24Ge48 | 18.697 | 12 | −302377.16848 | −0.066 | 2.2520 |
| Our DFT code | r2scan+rvv10 | 500 | Ba6Ti24Ge48 | 18.697 | 12 | −302377.35746 | −0.407 | 1.6056 |
| Our DFT code | r2scan+rvv10 | 500 | Ba6Ti24Ge48 | 18.697 | 12 | −302377.94024 | −0.551 | 1.4088 |
| Our DFT code | r2scan+rvv10 | 500 | Ba6Ti24Ge48 | 18.697 | 12 | −302377.59980 | −0.775 | 1.9430 |
| Our DFT code | r2scan+rvv10 | 500 | Ba6Ti24Ge48 | 18.697 | 12 | −302377.21786 | 0.060 | 2.1263 |
| Our DFT code | r2scan+rvv10 | 500 | Ba6Ti24Ge48 | 18.697 | 12 | −302377.31454 | −0.418 | 1.8859 |
| Our DFT code | r2scan+rvv10 | 500 | Ba6Ti24Ge48 | 18.697 | 12 | −302377.07440 | 0.162 | 1.9879 |
| Our DFT code | r2scan+rvv10 | 500 | Ba6Ti24Ge48 | 18.697 | 12 | −302377.02835 | −0.217 | 1.9642 |
| Our DFT code | r2scan+rvv10 | 500 | Ba6Ti24Ge48 | 18.697 | 12 | −302376.81851 | −0.050 | 2.2082 |
| Our DFT code | r2scan+rvv10 | 500 | Ba6Ti24Ge48 | 18.697 | 12 | −302376.91078 | −0.282 | 1.4300 |
| Our DFT code | r2scan+rvv10 | 500 | Ba6Ti24Ge48 | 18.697 | 12 | −302377.45365 | −0.141 | 2.0794 |
